# A pull to the peak of the stress for S7: BaTi12Zn4

Its self-consistent runs, the preliminary ones and those for corrections included. Energies and band edges depend on the cutoff and k-points, and different programs and functionals share no zero
| Program | Functional | Cutoff (eV) | Cell | Å³/atom | k-points | Energy (eV) | Pressure (GPa) | Largest force (eV/Å) |
| --- | --- | --- | --- | --- | --- | --- | --- | --- |
| Our DFT code | r2scan+rvv10 | 500 | Ba2Ti24Zn8 | 18.763 | 15 | −98610.88421 | −0.002 | 0.0013 |
| Our DFT code | r2scan+rvv10 | 500 | Ba2Ti24Zn8 | 18.768 | 28 | −98610.87787 | −0.003 | 0.0029 |
| Our DFT code | r2scan+rvv10 | 500 | Ba2Ti24Zn8 | 18.850 | 35 | −98610.85639 | −0.240 | 0.0020 |
| Our DFT code | r2scan+rvv10 | 500 | Ba2Ti24Zn8 | 19.043 | 35 | −98610.85286 | −0.770 | 0.0009 |
| Our DFT code | r2scan+rvv10 | 500 | Ba2Ti24Zn8 | 19.035 | 35 | −98610.83770 | −0.713 | 0.0004 |
| Our DFT code | r2scan+rvv10 | 500 | Ba2Ti24Zn8 | 18.855 | 35 | −98610.86488 | −0.262 | 0.0012 |
| Our DFT code | r2scan+rvv10 | 500 | Ba2Ti24Zn8 | 18.861 | 35 | −98610.86489 | −0.283 | 0.0015 |
| Our DFT code | r2scan+rvv10 | 500 | Ba2Ti24Zn8 | 19.121 | 35 | −98610.61582 | −1.123 | 0.0005 |
| Our DFT code | r2scan+rvv10 | 500 | Ba2Ti24Zn8 | 19.112 | 35 | −98610.61732 | −1.078 | 0.0004 |
| Our DFT code | r2scan+rvv10 | 500 | Ba2Ti24Zn8 | 19.410 | 35 | −98609.91233 | −1.932 | 0.0077 |
| Our DFT code | r2scan+rvv10 | 500 | Ba2Ti24Zn8 | 19.363 | 35 | −98609.91479 | −1.765 | 0.0041 |
| Our DFT code | r2scan+rvv10 | 500 | Ba2Ti24Zn8 | 19.567 | 35 | −98609.11388 | −1.881 | 0.0027 |
| Our DFT code | r2scan+rvv10 | 500 | Ba2Ti24Zn8 | 19.470 | 35 | −98609.11923 | −1.690 | 0.0055 |
| Our DFT code | r2scan+rvv10 | 500 | Ba2Ti24Zn8 | 19.398 | 35 | −98609.12079 | −1.574 | 0.0044 |
| Our DFT code | r2scan+rvv10 | 500 | Ba2Ti24Zn8 | 19.243 | 35 | −98610.30281 | −1.495 | 0.0030 |
| Our DFT code | r2scan+rvv10 | 500 | Ba2Ti24Zn8 | 19.388 | 35 | −98609.50236 | −1.784 | 0.0047 |
| Our DFT code | r2scan+rvv10 | 500 | Ba2Ti24Zn8 | 19.395 | 35 | −98609.30323 | −1.699 | 0.0021 |
